# Local structure and the atoms' vibrations: K4CrIr2O8, polymorph S6

The nominal charges in K4CrIr2O8 are K +1, Cr +4, Ir +4 and O -2.

Local structure and the atoms' vibrations of polymorph S6: near contacts, from the learned potential's harmonic phonons
| Pair | Contacts in the primitive cell | Mean length (Å) | Static variance (Å²) | Thermal σ² at 20 K (Å²) | At 300 K | Range of lengths (Å) | Range of σ² at 300 K |
| --- | --- | --- | --- | --- | --- | --- | --- |
| K–O | 54 | 2.836 | 0.0272 | 0.0084 | 0.0308 | 2.564 to 3.220 | 0.0117 to 0.0984 |
| Cr–O | 8 | 1.652 | 0.0000 | 0.0016 | 0.0016 | 1.648 to 1.657 | 0.0016 to 0.0016 |
| Ir–O | 16 | 1.951 | 0.0001 | 0.0020 | 0.0025 | 1.940 to 1.969 | 0.0023 to 0.0027 |
| K–Ir | 12 | 3.387 | 0.0355 | 0.0037 | 0.0129 | 3.102 to 3.664 | 0.0091 to 0.0175 |
| Ir–Ir from 2.42 Å | 2 | 2.422 | 0.0000 | 0.0007 | 0.0014 | 2.422 to 2.422 | 0.0014 to 0.0014 |
| Ir–Ir from 3.00 Å | 2 | 3.003 | 0.0000 | 0.0008 | 0.0021 | 3.003 to 3.003 | 0.0021 to 0.0021 |

The atoms' vibrations in S6, where β is the reduced partition function ratio for a nominal isotope one unit heavier than the element's mean mass
| Element | Kinetic energy at 300 K (meV) | Mean force constant (N/m) | 1000 ln β per mass unit at 300 K | At 600 K |
| --- | --- | --- | --- | --- |
| O | 54.34 | 231 | 35.42 | 9.89 |
| K | 40.13 | 42 | 1.30 | 0.33 |
| Cr | 57.49 | 963 | 13.66 | 3.99 |
| Ir | 42.21 | 566 | 0.69 | 0.18 |

Limits and warnings
The motion is harmonic, so the peaks are symmetric. These values have no error bar of their own.
The potential has no spins, so magnetic order, its heat capacity and its coupling to the lattice are left out.
In S6 43% of the rms force at 600 K isn't harmonic, so its values at that temperature and above are rough.
For K in S6 41% of the rms force isn't harmonic at 300 K, so that element's motion is rough from there.
No separate long-range electric term is added to the phonons, so the splitting of longitudinal from transverse optical modes is missing at Γ and rough near it.
Neutrons are strongly absorbed by natural Ir, and that absorption is left out.

Wall time and hardware
The phonons, the pair distributions and the neutron spectra together, in the learned potential, for S6 (30 atoms in the cell): 49 s on one H100 and 20 CPU cores, both shared with up to five other calculations.
